# A search for the first reaction for F1-1: LiScAlPbBr9

Its self-consistent runs, the preliminary ones and those for corrections included. Energies and band edges depend on the cutoff and k-points, and different programs and functionals share no zero
| Program | Functional | Cutoff (eV) | Cell | Å³/atom | k-points | Energy (eV) | Pressure (GPa) | Largest force (eV/Å) |
| --- | --- | --- | --- | --- | --- | --- | --- | --- |
| VASP | r2scan+rvv10 (spin) | 500 | Pb4Br8 | 31.817 | 8 | −339.42451 |  | 0.0451 |
| VASP | r2scan+rvv10 | 600 | Pb4Br8 | 30.312 | 6 | −339.47095 | 0.033 | 0.0109 |
| VASP | r2scan+rvv10 | 600 | Pb4Br8 | 30.312 | 18 | −339.50761 | −0.004 | 0.0193 |
| VASP | r2scan+rvv10 (spin) | 500 | Sc2Br6 | 32.650 | 5 | −121.11673 |  | 0.0426 |
| VASP | r2scan+rvv10 | 600 | Sc2Br6 | 30.027 | 4 | −121.20577 | −0.030 | 0.0059 |
| VASP | r2scan+rvv10 | 600 | Sc2Br6 | 30.029 | 4 | −121.20600 | −0.002 | 0.0016 |
| VASP | r2scan+rvv10 | 600 | Sc2Br6 | 30.029 | 18 | −121.20633 | −0.000 | 0.0005 |
| VASP | r2scan+rvv10 (spin) | 500 | Li4Al4Br16 | 30.062 | 5 | −286.59195 |  | 0.0345 |
| VASP | r2scan+rvv10 | 600 | Li4Al4Br16 | 28.004 | 4 | −286.73912 | −0.002 | 0.0147 |
| VASP | r2scan+rvv10 | 600 | Li4Al4Br16 | 28.004 | 14 | −286.74334 | 0.012 | 0.0147 |
| VASP | r2scan+rvv10 (spin) | 500 | Si12O26 | 24.976 | 4 | −353.94019 |  | 2.5350 |
| VASP | r2scan+rvv10 (spin) | 600 | Si12O26 | 21.086 | 4 | −354.52081 | 0.002 | 0.0328 |
| VASP | r2scan+rvv10 (spin) | 600 | Si12O26 | 21.039 | 4 | −354.51992 | 0.013 | 0.0135 |
| VASP | r2scan+rvv10 | 500 | Si12O26 | 21.039 | 4 | −350.93933 |  | 1.7662 |
| VASP | r2scan+rvv10 (spin) | 500 | Si12O26 | 21.039 | 4 | −354.55704 |  | 0.0166 |
| VASP | r2scan+rvv10 (spin) | 500 | Si12O26 | 21.039 | 4 | −354.55156 |  | 0.0297 |
| VASP | r2scan+rvv10 (spin) | 500 | Si12O26 | 21.039 | 4 | −354.55294 |  | 0.0208 |
| VASP | r2scan+rvv10 (spin) | 500 | Si12O26 | 21.039 | 4 | −354.55408 |  | 0.0213 |
| VASP | r2scan+rvv10 (spin) | 600 | Si12O26 | 21.039 | 13 | −354.52007 | 0.004 | 0.0132 |
| VASP | r2scan+rvv10 (spin) | 500 | Si12O26 | 24.976 | 7 | −353.94159 |  | 2.5230 |
| VASP | r2scan+rvv10 (spin) | 500 | Si12O26 | 24.976 | 7 | −353.94149 |  | 2.5224 |
| VASP | r2scan+rvv10 (spin) | 500 | Si12O26 | 24.976 | 7 | −353.94225 |  | 2.5099 |
| VASP | r2scan+rvv10 (spin) | 500 | Si12O26 | 24.976 | 7 | −353.94192 |  | 2.5092 |
| VASP | r2scan+rvv10 (spin) | 600 | Si12O26 | 21.139 | 4 | −354.51613 | −0.042 | 0.0414 |
| VASP | r2scan+rvv10 (spin) | 600 | Si12O26 | 21.045 | 4 | −354.51474 | 0.024 | 0.0117 |
| VASP | r2scan+rvv10 (spin) | 500 | Si10O16 | 19.037 | 7 | −242.55733 |  | 0.3786 |
| VASP | r2scan+rvv10 | 600 | Si10O16 | 17.386 | 6 | −242.94492 | 0.228 | 0.4389 |
| VASP | r2scan+rvv10 | 600 | Si10O16 | 17.162 | 7 | −242.96257 | −0.010 | 0.0345 |
| VASP | r2scan+rvv10 | 600 | Si10O16 | 17.162 | 26 | −242.96275 | −0.002 | 0.0341 |
| VASP | r2scan+rvv10 (spin) | 500 | Si3O6 | 12.652 | 13 | −88.07432 |  | 0.0494 |
| VASP | r2scan+rvv10 | 600 | Si3O6 | 12.206 | 7 | −88.09408 | −0.076 | 0.0245 |
| VASP | r2scan+rvv10 | 600 | Si3O6 | 12.206 | 27 | −88.09413 | −0.070 | 0.0245 |
| VASP | r2scan+rvv10 (spin) | 500 | Si3O6 | 12.651 | 13 | −88.07486 |  | 0.0478 |
| VASP | r2scan+rvv10 | 600 | Si3O6 | 12.202 | 7 | −88.09402 | −0.085 | 0.0252 |
| VASP | r2scan+rvv10 | 600 | Si3O6 | 12.202 | 27 | −88.09409 | −0.089 | 0.0248 |
| VASP | r2scan+rvv10 (spin) | 500 | Si6O12 | 12.727 | 9 | −176.09849 |  | 0.1143 |
| VASP | r2scan+rvv10 | 600 | Si6O12 | 12.127 | 9 | −176.16786 | 0.059 | 0.0090 |
| VASP | r2scan+rvv10 | 600 | Si6O12 | 12.127 | 35 | −176.16774 | 0.035 | 0.0101 |
| VASP | r2scan+rvv10 (spin) | 500 | Li1Br1 | 20.878 | 10 | −20.60768 |  | 0.0000 |
| VASP | r2scan+rvv10 | 600 | Li1Br1 | 20.242 | 8 | −20.60864 | 0.021 | 0.0000 |
| VASP | r2scan+rvv10 | 600 | Li1Br1 | 20.242 | 29 | −20.61835 | −0.082 | 0.0000 |
| VASP | r2scan+rvv10 (spin) | 500 | Si8Br32 | 37.247 | 2 | −522.96478 |  | 0.1526 |
| VASP | r2scan+rvv10 | 600 | Si8Br32 | 32.736 | 2 | −523.40841 | 0.023 | 0.0102 |
| VASP | r2scan+rvv10 | 600 | Si8Br32 | 32.736 | 4 | −523.41174 | 0.033 | 0.0108 |
| VASP | r2scan+rvv10 (spin) | 500 | Al4Si4O14 | 10.547 | 9 | −212.47164 |  | 0.0731 |
| VASP | r2scan+rvv10 | 600 | Al4Si4O14 | 10.422 | 6 | −212.49002 | −0.005 | 0.0231 |
| VASP | r2scan+rvv10 | 600 | Al4Si4O14 | 10.422 | 32 | −212.49130 | −0.009 | 0.0229 |
| VASP | r2scan+rvv10 (spin) | 500 | Si4Br16 | 36.588 | 6 | −261.50415 |  | 0.1304 |
| VASP | r2scan+rvv10 | 600 | Si4Br16 | 33.016 | 4 | −261.66186 | −0.015 | 0.0158 |
| VASP | r2scan+rvv10 | 600 | Si4Br16 | 33.016 | 13 | −261.67100 | −0.012 | 0.0138 |
| VASP | r2scan+rvv10 (spin) | 500 | Al8Si4O20 | 9.194 | 10 | −308.06506 |  | 0.1244 |
| VASP | r2scan+rvv10 | 600 | Al8Si4O20 | 9.099 | 7 | −308.09683 | −0.007 | 0.0138 |
| VASP | r2scan+rvv10 | 600 | Al8Si4O20 | 9.099 | 42 | −308.09802 | −0.000 | 0.0138 |
